# A search for the first reaction for F1-1: MnSn4HN3

Its self-consistent runs, the preliminary ones and those for corrections included. Energies and band edges depend on the cutoff and k-points, and different programs and functionals share no zero
| Program | Functional | Cutoff (eV) | Cell | Å³/atom | k-points | Energy (eV) | Pressure (GPa) | Largest force (eV/Å) |
| --- | --- | --- | --- | --- | --- | --- | --- | --- |
| VASP | r2scan+rvv10 (spin) | 500 | N4 | 22.291 | 15 | −36.05273 |  | 0.8849 |
| VASP | r2scan+rvv10 | 600 | N4 | 20.298 | 9 | −36.10098 | 0.019 | 0.0264 |
| VASP | r2scan+rvv10 | 600 | N4 | 20.020 | 9 | −36.10134 | 0.048 | 0.0305 |
| VASP | r2scan+rvv10 | 600 | N4 | 20.020 | 39 | −36.10165 | −0.016 | 0.0299 |
| VASP | r2scan+rvv10 (spin) | 500 | H12N4 | 7.914 | 8 | −82.50638 |  | 0.1259 |
| VASP | r2scan+rvv10 | 600 | H12N4 | 7.282 | 6 | −82.60072 | −0.082 | 0.0177 |
| VASP | r2scan+rvv10 | 600 | H12N4 | 7.282 | 22 | −82.60153 | −0.387 | 0.0177 |
| VASP | r2scan+rvv10 (spin) | 500 | Mn1N1 | 9.319 | 16 | −26.23013 |  | 0.0000 |
| VASP | r2scan+rvv10 (spin) | 600 | Mn1N1 | 9.189 | 47 | −26.25809 | 0.049 | 0.0000 |
| VASP | r2scan+rvv10 (spin) | 500 | Mn2N2 | 9.189 | 144 | −52.73777 |  | 0.0000 |
| VASP | r2scan+rvv10 (spin) | 500 | Mn1N1 | 9.189 | 104 | −26.24740 |  | 0.0000 |
| VASP | r2scan+rvv10 (spin) | 500 | Mn1N1 | 9.189 | 84 | −26.24663 |  | 0.0000 |
| VASP | r2scan+rvv10 (spin) | 500 | Mn2N2 | 9.189 | 144 | −51.90851 |  | 0.0000 |
| VASP | r2scan+rvv10 (spin) | 500 | Mn4N4 | 9.189 | 89 | −105.03354 |  | 0.0000 |
| VASP | r2scan+rvv10 (spin) | 500 | Mn1N1 | 9.189 | 119 | −26.24878 |  | 0.0000 |
| VASP | r2scan+rvv10 (spin) | 500 | Mn4N4 | 9.189 | 98 | −104.74776 |  | 0.8227 |
| VASP | r2scan+rvv10 (spin) | 600 | Mn2N2 | 9.164 | 30 | −52.77361 | −0.189 | 0.0000 |
| VASP | r2scan+rvv10 (spin) | 600 | Mn2N2 | 9.164 | 275 | −52.75892 | −0.918 | 0.0000 |
| VASP | r2scan+rvv10 (spin) | 500 | H2Si4N6 | 9.913 | 14 | −109.10958 |  | 0.1691 |
| VASP | r2scan+rvv10 | 600 | H2Si4N6 | 9.885 | 12 | −109.12911 | 0.003 | 0.0065 |
| VASP | r2scan+rvv10 | 600 | H2Si4N6 | 9.885 | 39 | −109.12915 | 0.006 | 0.0074 |
| VASP | r2scan+rvv10 (spin) | 500 | H12N4 | 7.139 | 16 | −82.50115 |  | 0.1268 |
| VASP | r2scan+rvv10 | 600 | H12N4 | 6.924 | 10 | −82.57303 | −0.030 | 0.0196 |
| VASP | r2scan+rvv10 | 600 | H12N4 | 6.924 | 48 | −82.57322 | −0.315 | 0.0191 |
| VASP | r2scan+rvv10 (spin) | 500 | Sn6N8 | 13.177 | 4 | −217.73994 |  | 0.0009 |
| VASP | r2scan+rvv10 | 600 | Sn6N8 | 13.102 | 4 | −217.76722 | 0.068 | 0.0017 |
| VASP | r2scan+rvv10 | 600 | Sn6N8 | 13.102 | 10 | −217.82065 | 0.183 | 0.0063 |
| VASP | r2scan+rvv10 (spin) | 500 | Si6N8 | 10.392 | 12 | −142.76376 |  | 0.0188 |
| VASP | r2scan+rvv10 | 600 | Si6N8 | 10.355 | 8 | −142.75954 | 0.007 | 0.0038 |
| VASP | r2scan+rvv10 | 600 | Si6N8 | 10.355 | 24 | −142.77271 | 0.029 | 0.0077 |
| VASP | r2scan+rvv10 | 600 | N1H3 | 487.500 | 1 | −20.19734 | −0.005 | 0.0048 |
| VASP | r2scan+rvv10 | 600 | N1H3 | 487.500 | 1 | −20.19734 | −0.005 | 0.0049 |
